# More states and competing phases in DFT: Zn5SbSe4SCl3

DFT here is VASP in r²SCAN+rVV10.

S1, as DFT relaxed it:
P1; a 5.529, b 8.717, c 21.912, α 78.7, β 86.2, γ 72.0
Zn 0.760 0.141 0.642
Zn 0.099 0.595 0.378
Zn 0.578 0.419 0.768
Zn 0.733 0.974 0.985
Zn 0.913 0.871 0.511
Zn 0.411 0.805 0.646
Zn 0.763 0.262 0.378
Zn 0.237 0.073 0.768
Zn 0.400 0.641 0.985
Zn 0.589 0.530 0.514
Zn 0.061 0.474 0.642
Zn 0.431 0.928 0.378
Zn 0.907 0.748 0.764
Zn 0.067 0.307 0.985
Zn 0.236 0.209 0.514
Sb 0.439 0.758 0.211
Sb 0.105 0.424 0.211
Sb 0.772 0.091 0.211
Se 0.034 0.736 0.160
Se 0.188 0.832 0.314
Se 0.409 0.276 0.705
Se 0.246 0.671 0.578
Se 0.757 0.729 0.446
Se 0.700 0.403 0.160
Se 0.856 0.498 0.314
Se 0.423 0.398 0.446
Se 0.368 0.069 0.160
Se 0.522 0.164 0.314
Se 0.577 0.006 0.578
Se 0.090 0.068 0.446
S 0.076 0.943 0.705
S 0.912 0.339 0.578
S 0.742 0.610 0.705
Cl 0.905 0.218 0.826
Cl 0.402 0.168 0.929
Cl 0.234 0.445 0.042
Cl 0.574 0.880 0.825
Cl 0.069 0.835 0.929
Cl 0.900 0.112 0.042
Cl 0.237 0.557 0.824
Cl 0.735 0.500 0.929
Cl 0.567 0.779 0.042
Zn has 4 Se/S/Cl at 2.30–2.48 Å; Sb has 3 Se at 2.64–2.65 Å.

The relaxation of S1 on the coarser k-mesh, printed by the script:
step   energy/eV  volume/Å³  force/(eV/Å)  pressure/GPa  cycles
   1  -486.28281    987.097         0.174         0.064      17
   2  -486.24856    1004.44        0.1733        -0.464      22
   3  -486.30934    985.016        0.0244          0.08      24

VASP's OSZICAR for S1, on the final 5×3×1 k-mesh:
       N       E                     dE             d eps       ncg     rms          rms(c)
DAV:   1    -0.486434367877E+03   -0.48643E+03   -0.10085E+01  5856   0.443E+01    0.365E+00
DAV:   2    -0.486137474798E+03    0.29689E+00   -0.34447E+00  5304   0.355E+01    0.146E+00
DAV:   3    -0.486301957014E+03   -0.16448E+00   -0.18066E+00  6512   0.151E+01    0.179E+00
DAV:   4    -0.486344343418E+03   -0.42386E-01   -0.51015E-01  7520   0.535E+00    0.187E+00
DAV:   5    -0.486347059068E+03   -0.27156E-02   -0.28126E-02  7520   0.130E+00    0.196E+00
DAV:   6    -0.486343931371E+03    0.31277E-02   -0.29682E-02  5248   0.637E+00    0.113E+00
DAV:   7    -0.486340955381E+03    0.29760E-02   -0.62400E-02  6544   0.428E+00    0.573E-01
DAV:   8    -0.486340464866E+03    0.49052E-03   -0.22540E-02  6840   0.180E+00    0.547E-01
DAV:   9    -0.486339374545E+03    0.10903E-02   -0.45742E-03  5776   0.837E-01    0.486E-01
DAV:  10    -0.486336685025E+03    0.26895E-02   -0.75929E-03  5608   0.243E+00    0.258E-01
DAV:  11    -0.486337314765E+03   -0.62974E-03   -0.82832E-03  6352   0.110E+00    0.117E-01
DAV:  12    -0.486337616872E+03   -0.30211E-03   -0.36901E-03  4736   0.123E+00    0.165E-01
DAV:  13    -0.486337885534E+03   -0.26866E-03   -0.13079E-03  4856   0.769E-01    0.105E-01
DAV:  14    -0.486338438335E+03   -0.55280E-03   -0.12145E-03  6576   0.447E-01    0.581E-02
DAV:  15    -0.486338658371E+03   -0.22004E-03   -0.94663E-04  4240   0.402E-01    0.284E-02
DAV:  16    -0.486338739672E+03   -0.81301E-04   -0.37487E-04  4096   0.293E-01    0.290E-02
DAV:  17    -0.486338803841E+03   -0.64169E-04   -0.16411E-04  3512   0.295E-01    0.298E-02
DAV:  18    -0.486338895086E+03   -0.91244E-04   -0.25004E-04  5456   0.258E-01    0.125E-02
DAV:  19    -0.486338910103E+03   -0.15017E-04   -0.13115E-04  4344   0.949E-02    0.115E-02
DAV:  20    -0.486338905968E+03    0.41347E-05   -0.12864E-05  2608   0.495E-02
   1 F= -.48633891E+03 E0= -.48633891E+03  d E =-.290596E-14

S2, as DFT relaxed it:
P1; a 5.531, b 11.060, c 21.578, α 86.7, β 86.7, γ 89.7
Zn 0.906 0.707 0.646
Zn 0.959 0.733 0.378
Zn 0.373 0.198 0.769
Zn 0.833 0.670 0.986
Zn 0.431 0.217 0.515
Zn 0.411 0.456 0.646
Zn 0.457 0.480 0.378
Zn 0.888 0.938 0.769
Zn 0.334 0.420 0.986
Zn 0.946 0.977 0.515
Zn 0.926 0.207 0.642
Zn 0.956 0.231 0.378
Zn 0.383 0.693 0.765
Zn 0.834 0.170 0.985
Zn 0.440 0.722 0.512
Zn 0.392 0.957 0.642
Zn 0.459 0.981 0.378
Zn 0.880 0.444 0.765
Zn 0.334 0.920 0.985
Zn 0.938 0.472 0.512
Sb 0.120 0.562 0.212
Sb 0.620 0.312 0.211
Sb 0.120 0.062 0.211
Sb 0.620 0.812 0.211
Se 0.064 0.784 0.162
Se 0.280 0.143 0.315
Se 0.198 0.349 0.447
Se 0.564 0.034 0.161
Se 0.781 0.893 0.314
Se 0.674 0.841 0.579
Se 0.698 0.601 0.445
Se 0.064 0.284 0.162
Se 0.281 0.642 0.315
Se 0.174 0.589 0.579
Se 0.197 0.853 0.447
Se 0.563 0.534 0.162
Se 0.781 0.392 0.314
Se 0.644 0.075 0.706
Se 0.674 0.338 0.579
Se 0.697 0.101 0.447
S 0.144 0.326 0.706
S 0.174 0.089 0.579
S 0.644 0.575 0.706
S 0.144 0.824 0.706
Cl 0.119 0.562 0.823
Cl 0.097 0.800 0.930
Cl 0.069 0.538 0.043
Cl 0.617 0.316 0.825
Cl 0.596 0.051 0.929
Cl 0.570 0.287 0.043
Cl 0.118 0.062 0.826
Cl 0.096 0.302 0.930
Cl 0.070 0.038 0.042
Cl 0.620 0.808 0.825
Cl 0.596 0.551 0.930
Cl 0.570 0.788 0.043
Zn has 4 Se/S/Cl at 2.29–2.48 Å; Sb has 3 Se at 2.64–2.65 Å.

The relaxation of S2 on the coarser k-mesh, printed by the script:
step   energy/eV  volume/Å³  force/(eV/Å)  pressure/GPa  cycles
   1  -648.20481   1316.679        0.3062         0.124      12
   2  -648.17082   1337.183        0.3035        -0.373      21
   3  -648.28963   1315.209        0.1414         0.028      17
   4  -648.30473    1314.38        0.0207         0.092      17
   5  -648.42833    1314.38        0.1568         0.059      14
   6  -648.39466   1334.528        0.1527        -0.421      24
   7  -648.45897   1311.258        0.0445         0.089      18
   8  -648.46194    1313.63        0.0139         0.127      18
   9  -648.45152   1321.126        0.0484        -0.093      20
  10  -648.46094   1315.655        0.0144         0.017      21

VASP's OSZICAR for S2, on the final 4×2×1 k-mesh:
       N       E                     dE             d eps       ncg     rms          rms(c)
DAV:   1    -0.648631566875E+03   -0.64863E+03   -0.13941E+01  6525   0.284E+01    0.462E+00
DAV:   2    -0.648309266648E+03    0.32230E+00   -0.35288E+00  5220   0.313E+01    0.213E+00
DAV:   3    -0.648415031265E+03   -0.10576E+00   -0.11249E+00  6480   0.145E+01    0.154E+00
DAV:   4    -0.648422752228E+03   -0.77210E-02   -0.23531E-01  6360   0.895E+00    0.710E-01
DAV:   5    -0.648459544713E+03   -0.36792E-01   -0.38826E-01  7440   0.303E+00    0.289E-01
DAV:   6    -0.648458789421E+03    0.75529E-03   -0.21605E-02  5370   0.237E+00    0.141E-01
DAV:   7    -0.648458960409E+03   -0.17099E-03   -0.10985E-02  6705   0.104E+00    0.724E-02
DAV:   8    -0.648458920544E+03    0.39865E-04   -0.42762E-03  6615   0.700E-01    0.327E-02
DAV:   9    -0.648458897908E+03    0.22636E-04   -0.11238E-03  5310   0.250E-01    0.187E-02
DAV:  10    -0.648458861720E+03    0.36188E-04   -0.22755E-04  5385   0.198E-01    0.796E-03
DAV:  11    -0.648458873827E+03   -0.12107E-04   -0.42944E-05  3375   0.106E-01
   1 F= -.64845887E+03 E0= -.64845887E+03  d E =-.626899E-11

S489, as DFT relaxed it:
P1; a 3.886, b 7.749, c 44.033, α 88.4, β 88.0, γ 89.1
Zn 0.092 0.897 0.181
Zn 0.039 0.865 0.314
Zn 0.615 0.156 0.122
Zn 0.162 0.923 0.013
Zn 0.566 0.138 0.247
Zn 0.903 0.584 0.677
Zn 0.782 0.575 0.806
Zn 0.420 0.855 0.614
Zn 0.962 0.622 0.507
Zn 0.371 0.834 0.741
Zn 0.092 0.397 0.181
Zn 0.039 0.365 0.314
Zn 0.615 0.656 0.122
Zn 0.158 0.423 0.014
Zn 0.566 0.638 0.247
Zn 0.891 0.106 0.677
Zn 0.915 0.081 0.806
Zn 0.422 0.354 0.616
Zn 0.961 0.121 0.507
Zn 0.369 0.335 0.746
Sb 0.511 0.727 0.395
Sb 0.652 0.320 0.890
Sb 0.511 0.227 0.395
Sb 0.158 0.802 0.879
Se 0.996 0.907 0.420
Se 0.525 0.921 0.345
Se 0.579 0.892 0.213
Se 0.053 0.125 0.280
Se 0.154 0.195 0.925
Se 0.257 0.549 0.840
Se 0.907 0.850 0.646
Se 0.390 0.582 0.710
Se 0.858 0.832 0.774
Se 0.996 0.407 0.420
Se 0.525 0.420 0.345
Se 0.579 0.393 0.214
Se 0.053 0.625 0.280
Se 0.598 0.646 0.915
Se 0.411 0.073 0.839
Se 0.377 0.098 0.710
S 0.104 0.152 0.151
S 0.104 0.652 0.151
S 0.910 0.350 0.645
S 0.857 0.332 0.775
Cl 0.627 0.911 0.093
Cl 0.150 0.167 0.041
Cl 0.473 0.626 0.478
Cl 0.432 0.605 0.586
Cl 0.952 0.867 0.535
Cl 0.674 0.928 0.984
Cl 0.627 0.411 0.093
Cl 0.149 0.671 0.041
Cl 0.473 0.124 0.478
Cl 0.434 0.113 0.586
Cl 0.952 0.367 0.534
Cl 0.670 0.426 0.985
Zn has 4 Se/S/Cl at 2.29–2.50 Å; Sb has 3 or 4 Se at 2.61–2.91 Å.

The relaxation of S489 on the coarser k-mesh, printed by the script:
step   energy/eV  volume/Å³  force/(eV/Å)  pressure/GPa  cycles
   1  -647.15668   1330.101        0.2166         0.213      10
   2  -647.12806   1353.014         0.212        -0.303      22
   3  -647.24093   1329.018         0.094         0.148      14
   4  -647.25678   1329.245        0.0224         0.048      15
   5   -648.0127   1329.245        0.1585        -0.066      12
   6  -647.98451   1306.438        0.1529         0.539      20
   7  -648.08369   1326.187        0.0319         0.019      14
   8  -648.08951    1324.67        0.0306         0.078      15

VASP's OSZICAR for S489, on the final 6×3×1 k-mesh:
       N       E                     dE             d eps       ncg     rms          rms(c)
DAV:   1    -0.648269908936E+03   -0.64827E+03   -0.12070E+01 11100   0.255E+01    0.443E+00
DAV:   2    -0.647997469329E+03    0.27244E+00   -0.24799E+00  9030   0.252E+01    0.211E+00
DAV:   3    -0.648061575296E+03   -0.64106E-01   -0.61950E-01 10500   0.112E+01    0.132E+00
DAV:   4    -0.648071651013E+03   -0.10076E-01   -0.23352E-01 10680   0.836E+00    0.466E-01
DAV:   5    -0.648089251204E+03   -0.17600E-01   -0.19683E-01 12360   0.291E+00    0.156E-01
DAV:   6    -0.648089619786E+03   -0.36858E-03   -0.11879E-02 11190   0.122E+00    0.842E-02
DAV:   7    -0.648089530002E+03    0.89784E-04   -0.35883E-03 10500   0.682E-01    0.366E-02
DAV:   8    -0.648089508602E+03    0.21401E-04   -0.10729E-03  9405   0.420E-01    0.169E-02
DAV:   9    -0.648089533986E+03   -0.25384E-04   -0.62769E-04  8775   0.169E-01    0.109E-02
DAV:  10    -0.648089504132E+03    0.29854E-04   -0.82417E-05  7050   0.843E-02    0.485E-03
DAV:  11    -0.648089505137E+03   -0.10046E-05   -0.13817E-05  4770   0.603E-02
   1 F= -.64808951E+03 E0= -.64808951E+03  d E =-.146570E-12

S512, as DFT relaxed it:
P1; a 3.881, b 6.393, c 27.995, α 85.3, β 90.0, γ 90.0
Zn 0.531 0.866 0.986
Zn 0.531 0.789 0.683
Zn 0.031 0.770 0.808
Zn 0.530 0.307 0.596
Zn 0.031 0.836 0.558
Zn 0.029 0.376 0.484
Zn 0.030 0.278 0.182
Zn 0.530 0.249 0.302
Zn 0.031 0.795 0.099
Zn 0.531 0.325 0.057
Sb 0.531 0.312 0.789
Sb 0.030 0.774 0.296
Se 0.031 0.665 0.727
Se 0.531 0.597 0.848
Se 0.531 0.687 0.600
Se 0.031 0.114 0.840
Se 0.530 0.134 0.223
Se 0.530 0.894 0.353
Se 0.031 0.176 0.099
Se 0.030 0.401 0.338
S 0.030 0.201 0.559
S 0.531 0.689 0.061
Cl 0.031 0.762 0.949
Cl 0.529 0.158 0.673
Cl 0.531 0.224 0.980
Cl 0.530 0.274 0.447
Cl 0.030 0.646 0.176
Cl 0.029 0.735 0.480
Zn has 4 Se/S/Cl at 2.28–2.59 Å; Sb has 3 Se at 2.56–2.67 Å.

The relaxation of S512 on the coarser k-mesh, printed by the script:
step   energy/eV  volume/Å³  force/(eV/Å)  pressure/GPa  cycles
   1  -323.60452    692.998        0.1079         0.149      11
   2  -323.58241    706.932        0.1095         -0.37      21
   3  -323.65526    690.268        0.0487         0.109      17
   4  -323.65677     692.08        0.0172         0.065      20
   5  -324.02066     692.08        0.1399        -0.079      12
   6  -324.00179    705.993        0.1356        -0.549      20
   7  -324.06747    692.098        0.0507         0.045      16
   8  -324.06854    692.414        0.0138         0.105      14

VASP's OSZICAR for S512, on the final 6×4×1 k-mesh:
       N       E                     dE             d eps       ncg     rms          rms(c)
DAV:   1    -0.324174366116E+03   -0.32417E+03   -0.63461E+00  7952   0.294E+01    0.323E+00
DAV:   2    -0.324005791843E+03    0.16857E+00   -0.16089E+00  6296   0.290E+01    0.145E+00
DAV:   3    -0.324050160363E+03   -0.44369E-01   -0.48409E-01  7728   0.120E+01    0.938E-01
DAV:   4    -0.324059759584E+03   -0.95992E-02   -0.15613E-01  7920   0.739E+00    0.369E-01
DAV:   5    -0.324068002016E+03   -0.82424E-02   -0.96562E-02  8576   0.304E+00    0.131E-01
DAV:   6    -0.324068524208E+03   -0.52219E-03   -0.10423E-02  8720   0.110E+00    0.777E-02
DAV:   7    -0.324068451438E+03    0.72770E-04   -0.16238E-03  8104   0.581E-01    0.310E-02
DAV:   8    -0.324068529468E+03   -0.78030E-04   -0.32330E-04  7648   0.348E-01    0.170E-02
DAV:   9    -0.324068520185E+03    0.92832E-05   -0.13845E-04  5728   0.141E-01    0.683E-03
DAV:  10    -0.324068510454E+03    0.97308E-05   -0.14332E-05  3880   0.533E-02    0.265E-03
DAV:  11    -0.324068516928E+03   -0.64734E-05   -0.46809E-06  3304   0.445E-02
   1 F= -.32406852E+03 E0= -.32406852E+03  d E =-.266681E-15

SbSeCl, as DFT relaxed it:
Pnma; a 8.386, b 4.043, c 9.296, α 90.0, β 90.0, γ 90.0
Sb 4c 0.181 0.750 0.081
Se 4c 0.973 0.250 0.166
Cl 4c 0.654 0.750 0.068
Sb has 5 Se/Cl at 2.64–2.81 Å.

The relaxation of SbSeCl on the coarser k-mesh, printed by the script:
step   energy/eV  volume/Å³  force/(eV/Å)  pressure/GPa  cycles
   1  -188.17869    392.531        0.1102        -0.463      10
   2  -188.21314    384.726        0.1143        -0.275      10
   3  -188.27037    372.791        0.1181        -0.062      12
   4  -188.31535    365.466        0.1294         0.062      12
   5  -188.35934     359.04         0.145          0.17      12
   6  -188.40367    352.965        0.1894         0.288      12
   7  -188.44892    346.765        0.2401         0.419      12
   8  -188.49376    340.288         0.296         0.567      12
   9  -188.53509    333.595        0.3561         0.756      12
  10  -188.57215    326.574        0.4126          0.94      12
  11  -188.60151    319.499        0.4494         1.118      12
  12  -188.62342    314.887        0.4692         1.078      10
  13  -188.64853    315.004        0.4696         0.854      11
  14  -188.68355    313.405        0.3827         0.568      13
  15  -188.72201    314.909        0.3649         0.517      10
  16  -188.76802    320.307        0.1575        -0.039      11
  17  -188.78658    317.438        0.1244          0.15      12
  18  -188.79311    316.246        0.0483        -0.132      12
  19  -188.79394    315.209        0.0078        -0.006       9
  20  -188.79404    315.146        0.0121         0.032      10

VASP's OSZICAR for SbSeCl, on the final 6×3×3 k-mesh:
       N       E                     dE             d eps       ncg     rms          rms(c)
DAV:   1    -0.188792754423E+03   -0.18879E+03   -0.30207E+00  4088   0.153E+01    0.198E+00
DAV:   2    -0.188796589346E+03   -0.38349E-02   -0.21264E-01  4392   0.706E+00    0.136E+00
DAV:   3    -0.188805768441E+03   -0.91791E-02   -0.57731E-02  4840   0.185E+00    0.427E-01
DAV:   4    -0.188805948475E+03   -0.18003E-03   -0.50196E-03  4496   0.877E-01    0.183E-01
DAV:   5    -0.188805866711E+03    0.81764E-04   -0.87957E-04  4712   0.341E-01    0.606E-02
DAV:   6    -0.188805874066E+03   -0.73553E-05   -0.48994E-05  2664   0.966E-02    0.242E-02
DAV:   7    -0.188805850286E+03    0.23780E-04   -0.24416E-05  2616   0.612E-02    0.367E-03
DAV:   8    -0.188805851451E+03   -0.11654E-05   -0.34524E-06  1792   0.519E-02
   1 F= -.18880585E+03 E0= -.18880585E+03  d E =-.199844E-21

SbCl3, as DFT relaxed it:
Pnma; a 7.940, b 9.107, c 6.252, α 90.0, β 90.0, γ 90.0
Sb 4c 0.520 0.750 0.979
Cl 8d 0.679 0.435 0.132
Cl 4c 0.563 0.250 0.656
Sb has 3 Cl at 2.37–2.41 Å.

The relaxation of SbCl3 on the coarser k-mesh, printed by the script:
step   energy/eV  volume/Å³  force/(eV/Å)  pressure/GPa  cycles
   1  -187.33546    500.882        0.0532         -0.59       8
   2  -187.37444    490.927         0.056        -0.474      10
   3  -187.44831    473.109        0.0439        -0.295      12
   4  -187.49864    455.904        0.0671        -0.136      12
   5  -187.50266    450.849        0.0373          0.04      10
   6  -187.50349    452.065        0.0059         0.063       9

VASP's OSZICAR for SbCl3, on the final 4×3×3 k-mesh:
       N       E                     dE             d eps       ncg     rms          rms(c)
DAV:   1    -0.187476644486E+03   -0.18748E+03   -0.38413E+00  3920   0.154E+01    0.293E+00
DAV:   2    -0.187495991235E+03   -0.19347E-01   -0.30438E-01  4288   0.625E+00    0.198E+00
DAV:   3    -0.187504422186E+03   -0.84310E-02   -0.55239E-02  4592   0.240E+00    0.278E-01
DAV:   4    -0.187504336938E+03    0.85248E-04   -0.67488E-03  4240   0.877E-01    0.216E-01
DAV:   5    -0.187504359512E+03   -0.22574E-04   -0.76969E-04  4464   0.250E-01    0.175E-01
DAV:   6    -0.187504336129E+03    0.23383E-04   -0.50808E-05  2968   0.703E-02    0.812E-02
DAV:   7    -0.187504289234E+03    0.46896E-04   -0.72830E-05  3176   0.645E-02    0.168E-02
DAV:   8    -0.187504286623E+03    0.26104E-05   -0.33627E-06  1816   0.566E-02
   1 F= -.18750429E+03 E0= -.18750429E+03  d E =-.106150E-23

Sb2Se2S, as DFT relaxed it:
R-3m; a 3.986, b 3.986, c 28.599, α 90.0, β 90.0, γ 120.0
Sb 6c 0.667 0.333 0.728
Se 6c 0.333 0.667 0.884
S 3a 0.000 0.000 0.000
Sb has 6 Se/S at 2.78–2.90 Å.

The relaxation of Sb2Se2S on the coarser k-mesh, printed by the script:
step  energy/eV  volume/Å³  force/(eV/Å)  pressure/GPa  cycles
   1  -88.20033    136.727        0.0704        -1.015      11
   2  -88.20976    134.001        0.0671         -0.67       9
   3  -88.21451    132.097        0.0257         0.052      11
   4  -88.21472    132.138        0.0089         0.088       8
   5  -88.19251    132.138        0.0876         0.173      10
   6  -88.19168    129.506        0.0768         0.732       9
   7  -88.19474    131.173        0.0021         0.029      10

VASP's OSZICAR for Sb2Se2S, on the final 7×7×3 k-mesh:
       N       E                     dE             d eps       ncg     rms          rms(c)
DAV:   1    -0.882412532214E+02   -0.88241E+02   -0.10650E+00  6144   0.146E+01    0.127E+00
DAV:   2    -0.881901679294E+02    0.51085E-01   -0.13118E-01  6536   0.484E+00    0.705E-01
DAV:   3    -0.881940396338E+02   -0.38717E-02   -0.45502E-02  6424   0.157E+00    0.561E-01
DAV:   4    -0.881947227752E+02   -0.68314E-03   -0.32012E-03  6224   0.103E+00    0.285E-01
DAV:   5    -0.881947730694E+02   -0.50294E-04   -0.10099E-03  5928   0.329E-01    0.333E-02
DAV:   6    -0.881947505425E+02    0.22527E-04   -0.11387E-04  6000   0.114E-01    0.176E-02
DAV:   7    -0.881947369938E+02    0.13549E-04   -0.34725E-05  4984   0.829E-02    0.991E-03
DAV:   8    -0.881947430053E+02   -0.60114E-05   -0.12676E-06  2840   0.201E-02    0.249E-03
DAV:   9    -0.881947409795E+02    0.20257E-05   -0.50903E-07  2416   0.222E-02    0.648E-04
DAV:  10    -0.881947411355E+02   -0.15597E-06   -0.48660E-07  2512   0.233E-02
   1 F= -.88194741E+02 E0= -.88194739E+02  d E =-.443086E-05

Sb4Se3S3, as DFT relaxed it:
Pmc21; a 3.924, b 11.350, c 11.610, α 90.0, β 90.0, γ 90.0
Sb 2b 0.500 0.206 0.650
Sb 2a 0.000 0.291 0.349
Sb 2a 0.000 0.922 0.531
Sb 2b 0.500 0.590 0.474
Se 2b 0.500 0.452 0.285
Se 2a 0.000 0.378 0.557
Se 2b 0.500 0.118 0.443
S 2b 0.500 0.810 0.624
S 2a 0.000 0.697 0.379
S 2a 0.000 0.055 0.707
Sb has 3 or 5 Se/S at 2.54–3.14 Å.

The relaxation of Sb4Se3S3 on the coarser k-mesh, printed by the script:
step   energy/eV  volume/Å³  force/(eV/Å)  pressure/GPa  cycles
   1   -340.4668    545.015        0.0753        -1.065      11
   2  -340.52957     534.17        0.0731        -0.703       9
   3  -340.57078    520.527        0.0349        -0.101      11
   4  -340.57157    517.107        0.0081         0.084      12

VASP's OSZICAR for Sb4Se3S3, on the final 6×2×2 k-mesh:
       N       E                     dE             d eps       ncg     rms          rms(c)
DAV:   1    -0.340513363381E+03   -0.34051E+03   -0.57803E+00  6880   0.152E+01    0.242E+00
DAV:   2    -0.340491063064E+03    0.22300E-01   -0.38960E-01  7144   0.893E+00    0.177E+00
DAV:   3    -0.340508379753E+03   -0.17317E-01   -0.14041E-01  7552   0.279E+00    0.770E-01
DAV:   4    -0.340509635390E+03   -0.12556E-02   -0.20772E-02  7120   0.222E+00    0.256E-01
DAV:   5    -0.340509157596E+03    0.47779E-03   -0.39387E-03  6992   0.898E-01    0.672E-02
DAV:   6    -0.340509268461E+03   -0.11087E-03   -0.95911E-04  7176   0.290E-01    0.560E-02
DAV:   7    -0.340509207283E+03    0.61178E-04   -0.63515E-05  4528   0.126E-01    0.151E-02
DAV:   8    -0.340509235778E+03   -0.28495E-04   -0.11068E-05  3464   0.702E-02    0.122E-02
DAV:   9    -0.340509224689E+03    0.11089E-04   -0.60494E-06  3136   0.575E-02    0.158E-03
DAV:  10    -0.340509226204E+03   -0.15148E-05   -0.56631E-06  2968   0.520E-02
   1 F= -.34050923E+03 E0= -.34050923E+03  d E =-.247749E-30

Zn2SeS, as DFT relaxed it:
P-4m2; a 3.907, b 3.907, c 5.475, α 90.0, β 90.0, γ 90.0
Zn 2g 0.500 0.000 0.763
Se 1d 0.000 0.000 0.500
S 1b 0.500 0.500 0.000
Zn has 4 Se/S at 2.34–2.43 Å.

The relaxation of Zn2SeS on the coarser k-mesh, printed by the script:
step  energy/eV  volume/Å³  force/(eV/Å)  pressure/GPa  cycles
   1  -42.50318     84.489         0.069        -0.658      10
   2  -42.50377      82.81        0.0656          0.83      12
   3  -42.50633     83.588        0.0061          0.14      12

VASP's OSZICAR for Zn2SeS, on the final 6×6×4 k-mesh:
       N       E                     dE             d eps       ncg     rms          rms(c)
DAV:   1    -0.426195798421E+02   -0.42620E+02   -0.13392E+00  2960   0.382E+01    0.177E+00
DAV:   2    -0.425381007396E+02    0.81479E-01   -0.56339E-01  2768   0.323E+01    0.553E-01
DAV:   3    -0.425399490830E+02   -0.18483E-02   -0.22560E-02  2864   0.510E+00    0.381E-01
DAV:   4    -0.425398576039E+02    0.91479E-04   -0.27678E-03  3088   0.439E-01    0.316E-02
DAV:   5    -0.425398353143E+02    0.22290E-04   -0.71751E-05  2720   0.160E-01    0.169E-02
DAV:   6    -0.425398246031E+02    0.10711E-04   -0.30297E-05  3136   0.739E-02    0.890E-03
DAV:   7    -0.425398390341E+02   -0.14431E-04   -0.39267E-06  2320   0.265E-02    0.424E-03
DAV:   8    -0.425398325692E+02    0.64649E-05   -0.44495E-07  1968   0.688E-03    0.119E-03
DAV:   9    -0.425398293209E+02    0.32482E-05   -0.19756E-07  1536   0.465E-03    0.220E-04
DAV:  10    -0.425398294640E+02   -0.14306E-06   -0.57114E-08  1664   0.574E-03
   1 F= -.42539829E+02 E0= -.42539829E+02  d E =-.474808E-22
